# A search for the first reaction for F1-34: BaSrMo3PbO9

Its self-consistent runs, the preliminary ones and those for corrections included. Energies and band edges depend on the cutoff and k-points, and different programs and functionals share no zero
| Program | Functional | Cutoff (eV) | Cell | Å³/atom | k-points | Energy (eV) | Pressure (GPa) | Largest force (eV/Å) |
| --- | --- | --- | --- | --- | --- | --- | --- | --- |
| VASP | r2scan+rvv10 (spin) | 500 | Ba2Mo2O8 | 16.756 | 8 | −187.63380 |  | 0.0390 |
| VASP | r2scan+rvv10 | 600 | Ba2Mo2O8 | 16.477 | 5 | −187.66086 | −0.050 | 0.0133 |
| VASP | r2scan+rvv10 | 600 | Ba2Mo2O8 | 16.477 | 24 | −187.66140 | −0.041 | 0.0127 |
| VASP | r2scan+rvv10 (spin) | 500 | Sr4Mo20O32 | 11.743 | 6 | −919.89858 |  | 0.4016 |
| VASP | r2scan+rvv10 | 600 | Sr4Mo20O32 | 11.549 | 6 | −920.15971 | 0.028 | 0.0379 |
| VASP | r2scan+rvv10 | 600 | Sr4Mo20O32 | 11.549 | 22 | −920.16149 | 0.002 | 0.0405 |
| VASP | r2scan+rvv10 (spin) | 500 | Sr4Mo20O32 | 11.549 | 9 | −920.11505 |  | 0.0566 |
| VASP | r2scan+rvv10 | 500 | Sr4Mo20O32 | 11.549 | 9 | −920.11506 |  | 0.0590 |
| VASP | r2scan+rvv10 | 600 | Sr4Mo20O32 | 11.549 | 14 | −920.16128 | 0.003 | 0.0406 |
| VASP | r2scan+rvv10 (spin) | 500 | Sr2Mo2O8 | 14.609 | 14 | −172.21588 |  | 0.2178 |
| VASP | r2scan+rvv10 | 600 | Sr2Mo2O8 | 14.387 | 8 | −172.25520 | 0.133 | 0.0395 |
| VASP | r2scan+rvv10 | 600 | Sr2Mo2O8 | 14.387 | 44 | −172.25638 | 0.126 | 0.0397 |
| VASP | r2scan+rvv10 | 600 | C1O2 | 650.000 | 1 | −25.19194 | −0.000 | 0.0065 |
| VASP | r2scan+rvv10 | 600 | C1O2 | 650.000 | 1 | −25.19194 | −0.000 | 0.0066 |
| VASP | r2scan+rvv10 (spin) | 500 | C4O8 | 17.268 | 4 | −101.83379 |  | 0.3835 |
| VASP | r2scan+rvv10 | 600 | C4O8 | 13.412 | 4 | −102.13509 | −0.075 | 0.0238 |
| VASP | r2scan+rvv10 | 600 | C4O8 | 13.446 | 4 | −102.13466 | −0.008 | 0.0006 |
| VASP | r2scan+rvv10 | 600 | C4O8 | 13.446 | 15 | −102.13500 | −0.185 | 0.0004 |
| VASP | r2scan+rvv10 (spin) | 500 | C4O8 | 14.733 | 6 | −102.00402 |  | 0.3249 |
| VASP | r2scan+rvv10 | 600 | C4O8 | 13.441 | 4 | −102.13432 | −0.038 | 0.0099 |
| VASP | r2scan+rvv10 | 600 | C4O8 | 13.441 | 15 | −102.13514 | −0.208 | 0.0097 |
| VASP | r2scan+rvv10 (spin) | 500 | C2O4 | 14.759 | 18 | −50.96311 |  | 0.3321 |
| VASP | r2scan+rvv10 | 600 | C2O4 | 13.429 | 15 | −51.01568 | −0.078 | 0.0307 |
| VASP | r2scan+rvv10 | 600 | C2O4 | 13.429 | 60 | −51.01582 | −0.233 | 0.0301 |
| VASP | r2scan+rvv10 (spin) | 500 | Mo4O8 | 10.994 | 15 | −178.68753 |  | 0.0828 |
| VASP | r2scan+rvv10 | 600 | Mo4O8 | 10.892 | 26 | −178.70327 | 0.085 | 0.0277 |
| VASP | r2scan+rvv10 (spin) | 500 | Mo4O8 | 10.892 | 33 | −178.69030 |  | 0.0946 |
| VASP | r2scan+rvv10 | 500 | Mo4O8 | 10.892 | 33 | −178.69030 |  | 0.0956 |
| VASP | r2scan+rvv10 (spin) | 500 | Mo4O8 | 10.892 | 33 | −178.69028 |  | 0.0954 |
| VASP | r2scan+rvv10 (spin) | 500 | Mo4O8 | 10.892 | 33 | −178.69031 |  | 0.0968 |
| VASP | r2scan+rvv10 | 600 | Mo4O8 | 10.892 | 108 | −178.70754 | 0.077 | 0.1008 |
| VASP | r2scan+rvv10 (spin) | 500 | Mo2Pb2O8 | 14.914 | 8 | −234.60761 |  | 0.0314 |
| VASP | r2scan+rvv10 | 600 | Mo2Pb2O8 | 14.733 | 5 | −234.62313 | −0.014 | 0.0085 |
| VASP | r2scan+rvv10 | 600 | Mo2Pb2O8 | 14.733 | 24 | −234.62526 | −0.058 | 0.0065 |
| VASP | r2scan+rvv10 (spin) | 500 | Ba3Sr1Mo4O16 | 16.220 | 10 | −367.44227 |  | 0.1132 |
| VASP | r2scan+rvv10 | 600 | Ba3Sr1Mo4O16 | 15.952 | 7 | −367.50173 | −0.049 | 0.0254 |
| VASP | r2scan+rvv10 | 600 | Ba3Sr1Mo4O16 | 15.952 | 36 | −367.50181 | −0.061 | 0.0257 |
| VASP | r2scan+rvv10 (spin) | 500 | Pb3Sr1Mo4O16 | 14.854 | 10 | −438.01197 |  | 0.1093 |
| VASP | r2scan+rvv10 | 600 | Pb3Sr1Mo4O16 | 14.643 | 7 | −438.07204 | −0.028 | 0.0239 |
| VASP | r2scan+rvv10 | 600 | Pb3Sr1Mo4O16 | 14.643 | 42 | −438.06976 | −0.035 | 0.0267 |
